# Powder patterns and thermal motion: Sr2HSN, polymorph S139

DFT here is VASP in r²SCAN+rVV10.

The nominal charges in Sr2HSN are Sr +2, H +1, S -2 and N -3.

Conventional cell of polymorph S139 at 300 K, from DFT's static cell and the learned potential's expansion by zero-point and thermal motion together
| Space group | a (Å) | b | c | α (°) | β | γ |
| --- | --- | --- | --- | --- | --- | --- |
| P2_1/c | 8.133 | 6.043 | 8.045 | 90.0 | 90.5 | 90.0 |

Its highest X-ray peaks from 2θ = 3.1° to 70°, simulated for a wavelength of 1.5406 Å and lines 0.12° wide, each given by the reflection that adds the most at its top, and how far the learned potential's own cell would shift that
| h k l | d (Å) | 2θ (°) | Peak's height (highest = 100) | Shift in 2θ (°) |
| --- | --- | --- | --- | --- |
| 2 1 0 | 3.374 | 26.40 | 82 | 0.08 |
| 0 1 2 | 3.348 | 26.60 | 85 | 0.07 |
| 0 2 0 | 3.021 | 29.54 | 86 | 0.09 |
| 2 0 −2 | 2.873 | 31.10 | 100 | 0.09 |
| 2 0 2 | 2.846 | 31.40 | 94 | 0.08 |
| 2 2 −2 | 2.082 | 43.43 | 53 | 0.13 |

Mean square displacements in S139 at 300 K, in the learned potential (Å²)
| H | N | S | Sr |
| --- | --- | --- | --- |
| 0.0782 | 0.0112 | 0.0093 | 0.0093 |

Limits and warnings
Texture, absorption, anomalous scattering and diffuse scattering are left out.
In S139 69% of the rms force at 100 K isn't harmonic, so its values at that temperature and above are rough.
No separate long-range electric term is added to the phonons, so the splitting of longitudinal from transverse optical modes is missing at Γ and rough near it.
Ordinary hydrogen gives neutrons a large incoherent background, and the deuteride's strengths would differ.
